# Local structure and the atoms' vibrations: K4TlSb6AuO18, polymorph S28

The nominal charges in K4TlSb6AuO18 are K +1, Tl +1, Sb +5, Au +1 and O -2.

Local structure and the atoms' vibrations of polymorph S28: near contacts, from the learned potential's harmonic phonons
| Pair | Contacts in the primitive cell | Mean length (Å) | Static variance (Å²) | Thermal σ² at 20 K (Å²) | At 300 K | Range of lengths (Å) | Range of σ² at 300 K |
| --- | --- | --- | --- | --- | --- | --- | --- |
| K–O | 48 | 2.731 | 0.0226 | 0.0053 | 0.0140 | 2.548 to 2.993 | 0.0091 to 0.0348 |
| Sb–O | 72 | 1.992 | 0.0005 | 0.0021 | 0.0026 | 1.957 to 2.063 | 0.0023 to 0.0034 |
| Au–O | 4 | 2.012 | 0.0000 | 0.0019 | 0.0024 | 2.008 to 2.016 | 0.0024 to 0.0025 |
| Tl–O from 2.59 Å | 4 | 2.599 | 0.0000 | 0.0035 | 0.0131 | 2.590 to 2.606 | 0.0128 to 0.0132 |
| Tl–O from 2.88 Å | 8 | 2.971 | 0.0064 | 0.0052 | 0.0220 | 2.880 to 3.058 | 0.0173 to 0.0268 |
| K–K | 10 | 3.231 | 0.0013 | 0.0054 | 0.0161 | 3.181 to 3.296 | 0.0148 to 0.0186 |
| Tl–Au from 3.01 Å | 2 | 3.008 | 0.0000 | 0.0024 | 0.0147 | 3.008 to 3.009 | 0.0138 to 0.0156 |
| Tl–Au from 3.75 Å | 1 | 3.746 | 0.0000 | 0.0033 | 0.0265 | 3.746 to 3.746 | 0.0265 to 0.0265 |
| Tl–Au from 4.03 Å | 1 | 4.033 | 0.0000 | 0.0032 | 0.0254 | 4.033 to 4.033 | 0.0254 to 0.0254 |

The atoms' vibrations in S28, where β is the reduced partition function ratio for a nominal isotope one unit heavier than the element's mean mass
| Element | Kinetic energy at 300 K (meV) | Mean force constant (N/m) | 1000 ln β per mass unit at 300 K | At 600 K |
| --- | --- | --- | --- | --- |
| O | 55.90 | 245 | 38.97 | 10.64 |
| K | 40.62 | 58 | 1.78 | 0.45 |
| Sb | 44.58 | 606 | 1.83 | 0.48 |
| Au | 40.10 | 219 | 0.26 | 0.07 |
| Tl | 39.05 | 45 | 0.05 | 0.01 |

Limits and warnings
The motion is harmonic, so the peaks are symmetric. These values have no error bar of their own.
With the force constants interpolated between the supercell's own wave vectors, S28 has imaginary modes down to 0.54i THz, which are left out of any sum that meets them. At q = (0, 0, 1/2) in the conventional cell's reciprocal axes, interpolation gives 0.54i THz, and a supercell that holds that wave vector gives 0.62 THz. So that mode is an artefact of the interpolation. False softness tends to overstate the atoms' thermal motion, and makes other values that hang on the lowest modes less sure.
For Tl in S28 54% of the rms force isn't harmonic at 600 K, so that element's motion is rough from there.
No separate long-range electric term is added to the phonons, so the splitting of longitudinal from transverse optical modes is missing at Γ and rough near it.

Wall time and hardware
The phonons, the pair distributions and the neutron spectra together, in the learned potential, for S28 (60 atoms in the cell): 120 s on one H100 and 20 CPU cores, both shared with up to five other calculations.
